# A search for the whole electrode reaction for F1-1: Cs3K4Hg9Au2Cl27

Its self-consistent runs, the preliminary ones and those for corrections included. Energies and band edges depend on the cutoff and k-points, and different programs and functionals share no zero
| Program | Functional | Cutoff (eV) | Cell | Å³/atom | k-points | Energy (eV) | Pressure (GPa) | Largest force (eV/Å) |
| --- | --- | --- | --- | --- | --- | --- | --- | --- |
| VASP | r2scan+rvv10 (spin) | 500 | Cs2Au2Cl6 | 30.196 | 5 | −198.73638 |  | 0.2678 |
| VASP | r2scan+rvv10 | 600 | Cs2Au2Cl6 | 29.588 | 5 | −198.77891 | 0.004 | 0.0011 |
| VASP | r2scan+rvv10 | 600 | Cs2Au2Cl6 | 29.588 | 13 | −198.85734 | −0.043 | 0.1184 |
| VASP | r2scan+rvv10 | 600 | Cs2Au2Cl6 | 29.588 | 12 | −198.86231 | −0.046 | 0.1346 |
| VASP | r2scan+rvv10 (spin) | 500 | Cs9Hg9Cl27 | 33.381 | 3 | −895.74312 |  | 0.1173 |
| VASP | r2scan+rvv10 | 600 | Cs9Hg9Cl27 | 30.975 | 2 | −896.28238 | 0.043 | 0.0135 |
| VASP | r2scan+rvv10 | 600 | Cs9Hg9Cl27 | 30.975 | 6 | −896.29569 | 0.070 | 0.0196 |
| VASP | r2scan+rvv10 (spin) | 500 | Cs1Hg5Cl11 | 29.889 | 6 | −350.19690 |  | 0.0297 |
| VASP | r2scan+rvv10 | 600 | Cs1Hg5Cl11 | 27.801 | 6 | −350.36322 | 0.005 | 0.0137 |
| VASP | r2scan+rvv10 | 600 | Cs1Hg5Cl11 | 27.801 | 16 | −350.36467 | 0.059 | 0.0124 |
| VASP | r2scan+rvv10 (spin) | 500 | K4Hg4Cl12 | 27.496 | 6 | −324.95660 |  | 0.0364 |
| VASP | r2scan+rvv10 | 600 | K4Hg4Cl12 | 26.038 | 4 | −325.11151 | 0.029 | 0.0058 |
| VASP | r2scan+rvv10 | 600 | K4Hg4Cl12 | 26.038 | 16 | −325.11242 | 0.098 | 0.0093 |
| VASP | r2scan+rvv10 (spin) | 500 | Li3Au1 | 15.498 | 8 | −63.04954 |  | 0.0000 |
| VASP | r2scan+rvv10 | 600 | Li3Au1 | 15.122 | 10 | −63.08870 | 0.014 | 0.0000 |
| VASP | r2scan+rvv10 | 600 | Li3Au1 | 15.122 | 72 | −63.06380 | −0.080 | 0.0000 |
| VASP | r2scan+rvv10 (spin) | 500 | K1Cl1 | 31.008 | 8 | −18.44474 |  | 0.0000 |
| VASP | r2scan+rvv10 | 600 | K1Cl1 | 30.236 | 8 | −18.45050 | 0.006 | 0.0000 |
| VASP | r2scan+rvv10 | 600 | K1Cl1 | 30.236 | 20 | −18.45070 | 0.049 | 0.0000 |
| VASP | r2scan+rvv10 (spin) | 500 | Li1Cl1 | 16.998 | 10 | −14.03082 |  | 0.0000 |
| VASP | r2scan+rvv10 | 600 | Li1Cl1 | 16.451 | 10 | −14.03993 | −0.006 | 0.0000 |
| VASP | r2scan+rvv10 | 600 | Li1Cl1 | 16.451 | 35 | −14.04104 | 0.012 | 0.0000 |
| VASP | r2scan+rvv10 (spin) | 500 | Li3Hg1 | 17.050 | 12 | −61.99606 |  | 0.0000 |
| VASP | r2scan+rvv10 | 600 | Li3Hg1 | 17.019 | 18 | −61.98620 | 0.031 | 0.0000 |
| VASP | r2scan+rvv10 | 600 | Li3Hg1 | 17.032 | 18 | −61.98630 | 0.006 | 0.0000 |
| VASP | r2scan+rvv10 | 600 | Li3Hg1 | 17.032 | 163 | −61.97767 | −0.163 | 0.0000 |
| VASP | r2scan+rvv10 (spin) | 500 | Cs4Li8Cl12 | 26.116 | 5 | −258.73654 |  | 0.0319 |
| VASP | r2scan+rvv10 | 600 | Cs4Li8Cl12 | 25.252 | 5 | −258.84264 | −0.019 | 0.0079 |
| VASP | r2scan+rvv10 | 600 | Cs4Li8Cl12 | 25.252 | 12 | −258.84341 | −0.018 | 0.0076 |
| VASP | r2scan+rvv10 (spin) | 500 | Au4Li8 | 15.184 | 12 | −235.22812 |  | 0.0516 |
| VASP | r2scan+rvv10 | 600 | Au4Li8 | 14.967 | 16 | −235.32771 | 0.003 | 0.0212 |
| VASP | r2scan+rvv10 (spin) | 500 | Au4Li8 | 14.967 | 36 | −235.15783 |  | 0.0260 |
| VASP | r2scan+rvv10 | 500 | Au4Li8 | 14.967 | 36 | −235.15782 |  | 0.0258 |
| VASP | r2scan+rvv10 | 600 | Au4Li8 | 14.967 | 54 | −235.21170 | −0.127 | 0.0268 |
| VASP | r2scan+rvv10 (spin) | 500 | Hg2Li4 | 17.205 | 18 | −115.52714 |  | 0.0634 |
| VASP | r2scan+rvv10 | 600 | Hg2Li4 | 17.057 | 22 | −115.54976 | −0.008 | 0.0171 |
| VASP | r2scan+rvv10 (spin) | 500 | Hg2Li4 | 17.057 | 50 | −115.52655 |  | 0.0077 |
| VASP | r2scan+rvv10 | 500 | Hg2Li4 | 17.057 | 50 | −115.52655 |  | 0.0080 |
| VASP | r2scan+rvv10 | 600 | Hg2Li4 | 17.057 | 92 | −115.57102 | −0.186 | 0.0318 |
| VASP | r2scan+rvv10 (spin) | 500 | Cs3Li2Cl5 | 29.468 | 11 | −137.96952 |  | 0.0255 |
| VASP | r2scan+rvv10 | 600 | Cs3Li2Cl5 | 28.452 | 7 | −138.00820 | 0.025 | 0.0117 |
| VASP | r2scan+rvv10 | 600 | Cs3Li2Cl5 | 28.452 | 31 | −138.00932 | 0.048 | 0.0097 |

Further known sources of error: forms, sites, paths or phases that the search missed.
